# Excerpts of the magnetic runs: VCo5F20 (part 5 of 5)

These runs are our DFT code's, and start from VASP's structure. Unless another functional is named they are based on r²SCAN, with a Hubbard U where the polymorph has one.

The nominal charges in VCo5F20 are V +5, Co +3 and F -1.

Peaks in that Monte Carlo, polymorph S63
spins  peak of m's variance (K)  maximum of smoothed C (K)  its height (k_B a spin)
480    65.61                     177                        1.46
1280   77.55                     177                        1.45
2880   101.02                    190                        1.37
peak of m's variance for 8 sets of couplings drawn from the fit's errors, each cooled through half as many temperatures, 480 spins (K): 61.3, 111.06, 84.13, 51.92, 107.77, 104.85, 24.43, 60.52
their standard deviation (K): 31.24
m at the lowest temperature (2 K), from the smallest cell to the largest: 0.906, 0.884, 0.897
the largest cell's strongest wavevector at the 43 temperatures below the peak: 0 0 0.5 at 40; 0 0 0.25 at 3
its highest m there: 0.899

The lowest order after its own relaxation in r²SCAN+U+D4, polymorph S63
state         atoms  volume (Å³ an atom)  space group  E (eV)        gap (eV)  moments (μB)
lowest order  52     13.544               P1           -89530.65461  2.834     F |m| 0.00 to 0.24 Co |m| 2.95 to 3.19



Our DFT code, the lowest of the runs with spin–orbit coupling, polymorph S63. Fully relativistic potentials give this energy a zero of its own.
  R²SCAN+U gives a shell that isn't half full too little orbital moment, in an f shell by several times, so its orbital and total
  moments here are unreliable
Magnetization: |M| = 7.9937 μB,  M = (-0.0019, +7.9937, -0.0014) μB
E sigma→0 (E₀):  -89511.097419 eV
--- Hubbard shell moments (per corrected site; Tr N in electrons; μ in μ_B) ---
  shell 0 (Co): Tr N=6.6066  μ_S=(-0.0001, +3.3267, +0.0000)  μ_L=(-0.0009, +0.0659, +0.0055)  μ=(-0.0010, +3.3926, +0.0055)
  shell 1 (Co): Tr N=6.6066  μ_S=(-0.0004, +3.3231, -0.0000)  μ_L=(-0.0028, +0.0702, +0.0015)  μ=(-0.0032, +3.3933, +0.0015)
  shell 2 (Co): Tr N=6.7263  μ_S=(+0.0003, +3.2082, -0.0001)  μ_L=(+0.0177, +0.0716, -0.0057)  μ=(+0.0180, +3.2798, -0.0058)
  shell 3 (Co): Tr N=6.6094  μ_S=(+0.0001, -3.3210, +0.0002)  μ_L=(+0.0069, -0.0497, +0.0158)  μ=(+0.0070, -3.3707, +0.0160)
  shell 4 (Co): Tr N=6.6066  μ_S=(-0.0003, -3.3236, -0.0000)  μ_L=(-0.0021, -0.0688, +0.0014)  μ=(-0.0024, -3.3924, +0.0014)
  (the other shells' lines are left out)

Our DFT code, high-frequency dielectric tensor by linear response in HSE06, polymorph S63, and the hybrid's share of exact exchange
  2.546    0.022   -0.059
  0.022    2.650   -0.001
 -0.059   -0.001    2.473
3 / trace = 3 / 7.669 = 0.391

On the structure relaxed in r2SCAN+EpsX+D4, polymorph S63 (52 atoms, P1, 13.371 Å³ an atom). The gaps are between the points of a coarse k-mesh, and so are upper limits
method and order                E (eV)        gap (eV)  net moment (μB)  moments (μB)
r2SCAN+EpsX+D4, lowest order    -89490.55528  7.123     8.0              F |m| 0.00 to 0.21 Co |m| 3.09 to 3.32
r2SCAN+EpsX+D4, parallel spins  -89489.92685  6.75      40.0             F |m| 0.00 to 0.22 Co |m| 3.09 to 3.35
HSE06+D4, lowest order          -89399.90803  3.413     8.0              F |m| 0.00 to 0.25 Co |m| 2.93 to 3.17

The lowest order's own cell after that relaxation, and its moments over 0.3 μB, polymorph S63
a =   5.2126   0.0082   0.0340  (Å; length 5.213)
b =   0.0513   9.9401  -0.0418  (Å; length 9.940)
c =   2.5442   2.3982  13.4253  (Å; length 13.873)
element  fractional position   moment (μB)
Co       0.5752 0.6140 0.6357  +3.32
Co       0.9015 0.7998 0.9043  +3.31
Co       0.4305 0.2761 0.4058  +3.09
Co       0.0762 0.8669 0.6334  -3.32
Co       0.4028 0.0519 0.9011  -3.31
Co       0.5764 0.1166 0.6317  +3.32
Co       0.8905 0.3009 0.9041  +3.32
Co       0.4365 0.7768 0.4058  +3.09
Co       0.0760 0.3664 0.6343  -3.32
Co       0.3908 0.5488 0.9059  -3.32

Starting structure, polymorph S65, as r²SCAN+rVV10 relaxed it
atoms  volume (Å³ an atom)
52     13.166

Our DFT code, linear response in r²SCAN+U, polymorph S65, in a first state, with U in = Co 4.0 eV, cell repeated 1×1×1
Crystal: 52 atoms, lattice volume = 684.635 Å³
Co (atom 42 and its equivalents): n₀ = 6.6128, χ₀ = -0.1587 eV⁻¹, χ = -0.0927 eV⁻¹, U = 4.483 eV
Co (atom 43 and its equivalents): n₀ = 6.6126, χ₀ = -0.1614 eV⁻¹, χ = -0.0925 eV⁻¹, U = 4.616 eV
Co (atom 44 and its equivalents): n₀ = 6.6102, χ₀ = -0.1606 eV⁻¹, χ = -0.0926 eV⁻¹, U = 4.575 eV
Co (atom 45 and its equivalents): n₀ = 6.6139, χ₀ = -0.1619 eV⁻¹, χ = -0.0924 eV⁻¹, U = 4.645 eV
Co (atom 46 and its equivalents): n₀ = 6.7433, χ₀ = -0.1947 eV⁻¹, χ = -0.0999 eV⁻¹, U = 4.874 eV
Co (atom 47 and its equivalents): n₀ = 6.6146, χ₀ = -0.1617 eV⁻¹, χ = -0.0924 eV⁻¹, U = 4.636 eV
Co (atom 48 and its equivalents): n₀ = 6.6137, χ₀ = -0.1631 eV⁻¹, χ = -0.0929 eV⁻¹, U = 4.635 eV
Co (atom 49 and its equivalents): n₀ = 6.6133, χ₀ = -0.1641 eV⁻¹, χ = -0.0932 eV⁻¹, U = 4.637 eV
(the other sites' lines are left out, though they count in each element's mean)

Our DFT code, linear response in r²SCAN+U, polymorph S65, in the lowest state of the search below, with U in = Co 4.66 eV, cell repeated 1×1×1
Crystal: 52 atoms, lattice volume = 684.635 Å³
Co (atom 42 and its equivalents): n₀ = 6.5931, χ₀ = -0.1537 eV⁻¹, χ = -0.0909 eV⁻¹, U = 4.494 eV
Co (atom 43 and its equivalents): n₀ = 6.5932, χ₀ = -0.1535 eV⁻¹, χ = -0.0903 eV⁻¹, U = 4.564 eV
Co (atom 44 and its equivalents): n₀ = 6.5906, χ₀ = -0.1526 eV⁻¹, χ = -0.0903 eV⁻¹, U = 4.523 eV
Co (atom 45 and its equivalents): n₀ = 6.5945, χ₀ = -0.1540 eV⁻¹, χ = -0.0902 eV⁻¹, U = 4.594 eV
Co (atom 46 and its equivalents): n₀ = 6.7242, χ₀ = -0.1881 eV⁻¹, χ = -0.0983 eV⁻¹, U = 4.857 eV
Co (atom 47 and its equivalents): n₀ = 6.5951, χ₀ = -0.1537 eV⁻¹, χ = -0.0902 eV⁻¹, U = 4.582 eV
Co (atom 48 and its equivalents): n₀ = 6.5941, χ₀ = -0.1548 eV⁻¹, χ = -0.0906 eV⁻¹, U = 4.580 eV
Co (atom 49 and its equivalents): n₀ = 6.5933, χ₀ = -0.1557 eV⁻¹, χ = -0.0909 eV⁻¹, U = 4.580 eV
(the other sites' lines are left out, though they count in each element's mean)

U by element, polymorph S65. The U used comes from the state before the last search, as the mean over that element's sites, and the last column is how far it moves when recalculated in that search's lowest state
element  U used (eV)  from             change (eV)
Co       4.66         linear response  -0.04

Occupation-matrix control in r²SCAN+U, polymorph S65, Co with 6 electrons: 9 of 9 starts converged (the shell has 5 high-spin fillings), and the lowest 9 are listed
start                         above lowest (eV an ion)  gap (eV)  moments (μB)
↑ z2 xz yz x2-y2 xy, ↓ yz     0.0000                    2.30      F |m| 0.00 to 0.23 Co |m| 2.96 to 3.23
↑ z2 xz yz x2-y2 xy, ↓ xz     0.0000                    2.30      F |m| 0.00 to 0.23 Co |m| 2.96 to 3.23
↑ z2 xz yz x2-y2 xy, ↓ x2-y2  0.0000                    2.30      F |m| 0.00 to 0.23 Co |m| 2.96 to 3.23
↑ z2 xz yz x2-y2 xy, ↓ z2     0.0000                    2.30      F |m| 0.00 to 0.23 Co |m| 2.96 to 3.23
↑ z2 xz yz x2-y2 xy, ↓ xy     0.0236                    1.92      F |m| 0.00 to 0.23 Co |m| 2.95 to 3.23
↑ yz x2-y2 xy, ↓ yz x2-y2 xy  0.5116                    1.82      F |m| 0.00 to 0.13 Co |m| 0.01 to 3.20
↑ xz yz x2-y2 xy, ↓ yz xy     0.6858                    0.65      Co |m| 1.77 to 1.97
↑ xz yz x2-y2 xy, ↓ xz xy     0.6887                    0.66      Co |m| 1.77 to 1.97
↑ xz yz xy, ↓ xz yz xy        1.3105                    1.14      Co |m| 0.00 to 0.00

The routes to the ground state at that U, polymorph S65. Each is named for its start, which the run is free to leave. The fillings tried have the nominal charge's count of electrons, or one within an electron of it. Where none of them beat the state that the search began with, an element's lowest filling is that state's
route                          E (eV)         gap (eV)  moments (μB)
lowest of all                  -89527.43889   2.298     F |m| 0.00 to 0.23 Co |m| 2.96 to 3.23
each element's lowest filling  -89527.43888   2.297     F |m| 0.00 to 0.23 Co |m| 2.95 to 3.23
Our code's search              -89525.59943   0.792     F |m| 0.00 to 0.23 Co |m| 1.91 to 3.22
U-ramping                      not converged            none

Unlike fillings after relaxation of the cell and atoms in r²SCAN+U+D4, polymorph S65. The spin orders are calculated on filling 2
state                      atoms  volume (Å³ an atom)  space group  E (eV)        gap (eV)  moments (μB)
filling 1                  52     13.529               P1           -89529.76417  2.368     F |m| 0.00 to 0.24 Co |m| 2.96 to 3.23
filling 2                  52     13.529               P1           -89529.76428  2.368     F |m| 0.00 to 0.24 Co |m| 2.96 to 3.23
filling 3 (stopped short)  52     12.736               P1           -89525.40708  1.712     F |m| 0.00 to 0.13 Co |m| 0.01 to 3.20

The primitive cell to which the supercells and wavevectors below refer, and its spins, polymorph S65
a =   7.2517   0.0117   0.0415  (Å; length 7.252)
b =   0.0997   7.2989  -0.0118  (Å; length 7.300)
c =  -3.6494   0.0091  13.2709  (Å; length 13.764)
element  fractional position   moment (μB)
Co       0.2957 0.7857 0.9777  +3.23
Co       0.1575 0.7822 0.7011  +3.21
Co       0.2993 0.2846 0.9763  +3.22
Co       0.1591 0.2804 0.7020  +3.20
Co       0.6624 0.7795 0.2105  +2.96
Co       0.7978 0.2854 0.9756  +3.21
Co       0.6580 0.2813 0.7002  +3.21
Co       0.7972 0.7857 0.9751  +3.21
Co       0.6543 0.7804 0.6984  +3.22
Co       0.1591 0.3448 0.2072  +2.96

Collinear spin orders in r²SCAN+U, polymorph S65: the lowest 14 of 25, each against parallel spins in its own supercell (rows of the matrix on the primitive cell)
supercell    spins                 above parallel (meV a primitive cell)  gap (eV)
100/010/001  udduuudduu            -829.468                               2.89
100/010/001  udduuuddud            -826.001                               2.87
100/010/001  uddududduu            -815.327                               2.89
100/010/001  uddududdud            -811.827                               2.87
100/010/001  uuddduuddu            -664.446                               2.87
100/010/001  uuddduuddd            -661.440                               2.85
100/010/001  uduudduudd            -554.484                               2.69
100/010/001  uduudduudu            -550.127                               2.64
100/010/001  udduuduudu            -537.088                               2.70
100/011/002  uduududuuddduuuddduu  -510.130                               2.55
100/011/002  duudddddduudduuuuuud  -495.606                               2.61
100/010/001  uuddddduuu            -451.682                               2.68
100/011/002  dudddudddduduuuuuudu  -437.590                               2.61
100/011/002  udduduuuuududdududdd  -434.524                               2.59

The order that is called the lowest from here on, polymorph S65
udduuudduu in 100/010/001

Heisenberg fit, E = −Σ J s·s′ over pairs of unit spins within 7.0 Å, polymorph S65: 25 orders, rms energy 520.381 meV, rms miss of an order that is left out 16.003 meV
pair   distance (Å)  pairs a cell  J (meV)         error (meV)
Co–Co  3.59–3.68     24            -18.703         0.205
Co–Co  4.77–4.86     4             0.348           0.953
Co–Co  5.09–5.18     27            -0.657          0.270
Co–Co  5.19–5.21     9             0.615           0.803
Co–Co  5.39–5.46     3             0.148           1.140
Co–Co  5.53–5.53     1             not determined
Co–Co  6.24–6.34     16            0.322           0.314
Co–Co  6.36–6.42     4             not determined
Co–Co  6.73–6.83     4             not determined
Co–Co  6.97–7.00     3             not determined

Our DFT code, HSE06, polymorph S65, the lowest order, run in supercell 100/010/001
Crystal: 52 atoms, lattice volume = 703.515 Å³
Magnetization: 8.0000 μB (242.0000 up, 234.0000 down)
Absolute magnetization: 37.7281 μB (∫|ρ↑−ρ↓|, with the PAW one-centre terms)
E sigma→0 (E₀):  -89395.618200 eV

Our DFT code, HSE06, polymorph S65, a rival (udduuuddud in 100/010/001), run in supercell 100/010/001
Crystal: 52 atoms, lattice volume = 703.515 Å³
Magnetization: 0.0000 μB (238.0000 up, 238.0000 down)
Absolute magnetization: 37.7245 μB (∫|ρ↑−ρ↓|, with the PAW one-centre terms)
E sigma→0 (E₀):  -89395.614173 eV

That rival above the lowest order, polymorph S65. It is the closest among the orders that fit one supercell with the lowest, kept their moments before the hybrid and differ from it in the fitted pairs' alignments. The hybrid's difference is rounded to a hundredth of a meV
functional  meV a primitive cell
r²SCAN+U    3.468
HSE06       4.030

Classical Monte Carlo on the fitted couplings, without anisotropy, polymorph S65. Those that aren't determined keep the damped fit's own values. The order parameter m is the root of the spins' share in their strongest wavevector, and the other columns are the largest cell's. χ is from the net moment's mean square with nothing subtracted, so in a cell with a net moment it grows with the cell
T (K)  m, 320 spins  m, 1440 spins  m, 3200 spins  C (k_B a spin)  χ (μB/T a spin)  net moment / saturation  wavevector
25.1   0.668         0.593          0.570          0.97            0.0176           0.007                    0 0 0.25
33.4   0.744         0.691          0.597          0.77            0.0126           0.007                    0 0 0.25
44.3   0.727         0.628          0.580          0.88            0.00854          0.007                    0 0 0.25
54.7   0.755         0.659          0.608          0.77            0.00733          0.007                    0 0 0.5
72.7   0.708         0.547          0.639          0.99            0.00527          0.007                    0 0 0.25
89.8   0.662         0.568          0.574          1.04            0.0046           0.007                    0 0 0.5
119    0.621         0.555          0.519          0.91            0.00448          0.008                    0 0 0.25
150    0.598         0.457          0.500          1.05            0.00351          0.008                    0 0 0.25
196    0.466         0.352          0.299          1.52            0.00368          0.009                    0 0 0.25
260    0.320         0.181          0.132          0.82            0.00357          0.010                    0 0 0.25
321    0.298         0.158          0.110          0.38            0.003            0.011                    0 0.125 0.5
426    0.291         0.148          0.102          0.22            0.00263          0.012                    0.1 0 0

Peaks in that Monte Carlo, polymorph S65
spins  peak of m's variance (K)  maximum of smoothed C (K)  its height (k_B a spin)
320    23.07                     210                        1.40
1440   49.38                     210                        1.34
3200   81.63                     210                        1.45
peak of m's variance for 8 sets of couplings drawn from the fit's errors, each cooled through half as many temperatures, 320 spins (K): 70.01, 22.99, 43.14, 40.36, 24.92, 90.25, 11.57, 39.86
their standard deviation (K): 25.9
m at the lowest temperature (2 K), from the smallest cell to the largest: 0.696, 0.691, 0.598
the largest cell's strongest wavevector at the 37 temperatures below the peak: 0 0 0.25 at 18; 0 0 0 at 11; 0 0 0.5 at 8
its highest m there: 0.792
m stays large well above the peak of its variance, so that peak may lie below the temperature at which the order is lost
changes of that wavevector where m > 0.7: 12.39–18.94 K, [0.0, 0.0, 0.0] to [0.0, 0.0, 0.25]

The lowest order after its own relaxation in r²SCAN+U+D4, polymorph S65
state         atoms  volume (Å³ an atom)  space group  E (eV)        gap (eV)  moments (μB)
lowest order  52     13.61                P1           -89530.64601  2.86      F |m| 0.00 to 0.23 Co |m| 2.95 to 3.19



Our DFT code, the lowest of the runs with spin–orbit coupling, polymorph S65. Fully relativistic potentials give this energy a zero of its own.
  R²SCAN+U gives a shell that isn't half full too little orbital moment, in an f shell by several times, so its orbital and total
  moments here are unreliable
Magnetization: |M| = 7.9932 μB,  M = (-0.0001, +7.9932, +0.0010) μB
E sigma→0 (E₀):  -89511.108115 eV
--- Hubbard shell moments (per corrected site; Tr N in electrons; μ in μ_B) ---
  shell 0 (Co): Tr N=6.6027  μ_S=(+0.0001, +3.3305, +0.0001)  μ_L=(+0.0054, +0.0674, +0.0075)  μ=(+0.0055, +3.3979, +0.0077)
  shell 1 (Co): Tr N=6.6058  μ_S=(-0.0001, -3.3233, +0.0001)  μ_L=(-0.0025, -0.0682, +0.0070)  μ=(-0.0026, -3.3915, +0.0071)
  shell 2 (Co): Tr N=6.6058  μ_S=(+0.0003, -3.3234, -0.0000)  μ_L=(+0.0001, -0.0660, +0.0007)  μ=(+0.0003, -3.3893, +0.0006)
  shell 3 (Co): Tr N=6.6066  μ_S=(-0.0001, +3.3225, +0.0000)  μ_L=(-0.0008, +0.0637, +0.0011)  μ=(-0.0009, +3.3862, +0.0011)
  shell 4 (Co): Tr N=6.7234  μ_S=(-0.0000, +3.2078, +0.0000)  μ_L=(-0.0002, +0.0873, +0.0011)  μ=(-0.0003, +3.2951, +0.0011)
  (the other shells' lines are left out)

Our DFT code, high-frequency dielectric tensor by linear response in HSE06, polymorph S65, and the hybrid's share of exact exchange
  2.546   -0.026   -0.015
 -0.026    2.626   -0.012
 -0.015   -0.012    2.486
3 / trace = 3 / 7.659 = 0.392

On the structure relaxed in r2SCAN+EpsX+D4, polymorph S65 (52 atoms, P1, 13.217 Å³ an atom). The gaps are between the points of a coarse k-mesh, and so are upper limits
method and order                E (eV)        gap (eV)  net moment (μB)  moments (μB)
r2SCAN+EpsX+D4, lowest order    -89490.53347  6.916     8.0              F |m| 0.00 to 0.21 Co |m| 3.10 to 3.33
r2SCAN+EpsX+D4, parallel spins  -89489.81869  6.814     40.0             F |m| 0.00 to 0.21 Co |m| 3.11 to 3.35
HSE06+D4, lowest order          -89399.91869  3.582     8.0              F |m| 0.00 to 0.24 Co |m| 2.94 to 3.18

The lowest order's own cell after that relaxation, and its moments over 0.3 μB, polymorph S65
a =   7.1921  -0.0455   0.1977  (Å; length 7.195)
b =   0.0405   7.3727   0.0250  (Å; length 7.373)
c =  -3.3323   0.0999  12.8696  (Å; length 13.294)
element  fractional position   moment (μB)
Co       0.2824 0.7932 0.9823  +3.33
Co       0.1659 0.7976 0.6991  -3.32
Co       0.2858 0.2935 0.9811  -3.32
Co       0.1652 0.2985 0.6966  +3.32
Co       0.6274 0.7808 0.2206  +3.10
Co       0.7855 0.2940 0.9824  +3.31
Co       0.6651 0.2980 0.6989  -3.32
Co       0.7834 0.7937 0.9804  -3.31
Co       0.6642 0.7985 0.6965  +3.32
Co       0.1282 0.2752 0.2202  +3.10

Starting structure, polymorph S8, as r²SCAN+rVV10 relaxed it
atoms  volume (Å³ an atom)
52     13.325

Our DFT code, linear response in r²SCAN+U, polymorph S8, in a first state, with U in = Co 4.0 eV, cell repeated 1×1×1
Crystal: 52 atoms, lattice volume = 692.913 Å³
Co (atom 42 and its equivalents): n₀ = 6.6161, χ₀ = -0.1680 eV⁻¹, χ = -0.0945 eV⁻¹, U = 4.630 eV
Co (atom 43 and its equivalents): n₀ = 6.6167, χ₀ = -0.1633 eV⁻¹, χ = -0.0927 eV⁻¹, U = 4.660 eV
Co (atom 44 and its equivalents): n₀ = 6.6955, χ₀ = -0.1863 eV⁻¹, χ = -0.0943 eV⁻¹, U = 5.237 eV
Co (atom 45 and its equivalents): n₀ = 6.6418, χ₀ = -0.1668 eV⁻¹, χ = -0.0937 eV⁻¹, U = 4.673 eV
Co (atom 46 and its equivalents): n₀ = 6.6183, χ₀ = -0.1650 eV⁻¹, χ = -0.0932 eV⁻¹, U = 4.665 eV
Co (atom 47 and its equivalents): n₀ = 6.6429, χ₀ = -0.1675 eV⁻¹, χ = -0.0939 eV⁻¹, U = 4.673 eV
Co (atom 48 and its equivalents): n₀ = 6.6120, χ₀ = -0.1619 eV⁻¹, χ = -0.0925 eV⁻¹, U = 4.627 eV
Co (atom 49 and its equivalents): n₀ = 6.6952, χ₀ = -0.1859 eV⁻¹, χ = -0.0942 eV⁻¹, U = 5.234 eV
(the other sites' lines are left out, though they count in each element's mean)

Our DFT code, linear response in r²SCAN+U, polymorph S8, in the lowest state of the search below, with U in = Co 4.77 eV, cell repeated 1×1×1
Crystal: 52 atoms, lattice volume = 692.913 Å³
Co (atom 42 and its equivalents): n₀ = 6.5927, χ₀ = -0.1583 eV⁻¹, χ = -0.0919 eV⁻¹, U = 4.563 eV
Co (atom 43 and its equivalents): n₀ = 6.5943, χ₀ = -0.1541 eV⁻¹, χ = -0.0902 eV⁻¹, U = 4.603 eV
Co (atom 44 and its equivalents): n₀ = 6.6736, χ₀ = -0.1778 eV⁻¹, χ = -0.0922 eV⁻¹, U = 5.220 eV
Co (atom 45 and its equivalents): n₀ = 6.6200, χ₀ = -0.1577 eV⁻¹, χ = -0.0912 eV⁻¹, U = 4.619 eV
Co (atom 46 and its equivalents): n₀ = 6.5956, χ₀ = -0.1556 eV⁻¹, χ = -0.0906 eV⁻¹, U = 4.607 eV
Co (atom 47 and its equivalents): n₀ = 6.6210, χ₀ = -0.1583 eV⁻¹, χ = -0.0914 eV⁻¹, U = 4.620 eV
Co (atom 48 and its equivalents): n₀ = 6.5896, χ₀ = -0.1527 eV⁻¹, χ = -0.0899 eV⁻¹, U = 4.567 eV
Co (atom 49 and its equivalents): n₀ = 6.6733, χ₀ = -0.1775 eV⁻¹, χ = -0.0922 eV⁻¹, U = 5.216 eV
(the other sites' lines are left out, though they count in each element's mean)

U by element, polymorph S8. The U used comes from the state before the last search, as the mean over that element's sites, and the last column is how far it moves when recalculated in that search's lowest state
element  U used (eV)  from             change (eV)
Co       4.77         linear response  -0.06

Occupation-matrix control in r²SCAN+U, polymorph S8, Co with 6 electrons: 8 of 9 starts converged (the shell has 5 high-spin fillings), and the lowest 8 are listed
start                         above lowest (eV an ion)  gap (eV)  moments (μB)
↑ z2 xz yz x2-y2 xy, ↓ yz     0.0000                    1.88      F |m| 0.00 to 0.31 Co |m| 3.02 to 3.22
↑ z2 xz yz x2-y2 xy, ↓ xy     0.0000                    1.88      F |m| 0.00 to 0.31 Co |m| 3.02 to 3.22
↑ z2 xz yz x2-y2 xy, ↓ xz     0.0000                    1.88      F |m| 0.00 to 0.31 Co |m| 3.02 to 3.22
↑ z2 xz yz x2-y2 xy, ↓ x2-y2  0.0000                    1.88      F |m| 0.00 to 0.31 Co |m| 3.02 to 3.22
↑ yz x2-y2 xy, ↓ yz x2-y2 xy  0.5743                    0.99      F |m| 0.00 to 0.30 Co |m| 0.00 to 3.00
↑ xz yz x2-y2 xy, ↓ xz yz     0.6836                    0.27      F |m| 0.00 to 0.17 Co |m| 1.87 to 1.99
↑ xz yz x2-y2 xy, ↓ yz xy     0.6854                    0.25      F |m| 0.00 to 0.16 Co |m| 1.87 to 1.99
↑ xz yz xy, ↓ xz yz xy        1.0698                    1.56      Co |m| 0.00 to 0.00

Our DFT code, U-ramping in r²SCAN+U, polymorph S8 (some columns)
ramp step   1: up U = 0.0000 eV  F+E_penalty+E_count = -89541.59722683 eV  (n_scf = 85, accepted)
ramp step   2: up U = 0.2500 eV  F+E_penalty+E_count = -89540.71853111 eV  (n_scf = 51, accepted)
ramp step   3: up U = 0.5000 eV  F+E_penalty+E_count = -89539.86030319 eV  (n_scf = 44, accepted)
ramp step   4: up U = 1.0000 eV  F+E_penalty+E_count = -89538.19076765 eV  (n_scf = 42, accepted)
ramp step   5: up U = 1.5000 eV  F+E_penalty+E_count = -89536.56505332 eV  (n_scf = 48, accepted)
ramp step   6: up U = 2.2500 eV  F+E_penalty+E_count = -89534.19449249 eV  (n_scf = 52, accepted)
ramp step   7: up U = 3.0000 eV  F+E_penalty+E_count = -89531.89798999 eV  (n_scf = 55, accepted)
ramp step   8: up U = 3.7500 eV  F+E_penalty+E_count = -89529.67134053 eV  (n_scf = 55, accepted)
ramp step   9: up U = 4.5000 eV  F+E_penalty+E_count = -89527.51248031 eV  (n_scf = 55, accepted)
ramp step  10: up U = 4.7700 eV  F+E_penalty+E_count = -89526.75166533 eV  (n_scf = 47, accepted)

The routes to the ground state at that U, polymorph S8. Each is named for its start, which the run is free to leave. The fillings tried have the nominal charge's count of electrons, or one within an electron of it. Where none of them beat the state that the search began with, an element's lowest filling is that state's
route                          E (eV)        gap (eV)  moments (μB)
lowest of all                  -89528.67605  2.733     F |m| 0.00 to 0.30 Co |m| 3.00 to 3.19
each element's lowest filling  -89527.93063  1.878     F |m| 0.00 to 0.31 Co |m| 3.02 to 3.22
Our code's search              -89528.67605  2.733     F |m| 0.00 to 0.30 Co |m| 3.00 to 3.19
U-ramping                      -89526.75167  1.177     F |m| 0.00 to 0.30 Co |m| 1.92 to 3.22

Unlike fillings after relaxation of the cell and atoms in r²SCAN+U+D4, polymorph S8. The spin orders are calculated on filling 1
state                      atoms  volume (Å³ an atom)  space group  E (eV)        gap (eV)  moments (μB)
filling 1                  52     13.667               P1           -89530.26239  2.06      F |m| 0.00 to 0.31 Co |m| 3.02 to 3.22
filling 2 (stopped short)  52     13.082               P1           -89525.0962   0.917     F |m| 0.00 to 0.31 Co |m| 0.01 to 2.99

The primitive cell to which the supercells and wavevectors below refer, and its spins, polymorph S8
a =   5.3052   0.0027   0.0251  (Å; length 5.305)
b =   0.0438   9.8058   0.0024  (Å; length 9.806)
c =   1.4270   2.5854  13.6690  (Å; length 13.984)
element  fractional position   moment (μB)
Co       0.5646 0.6352 0.6292  +3.22
Co       0.9659 0.3154 0.9023  +3.20
Co       0.8148 0.4365 0.4430  +3.02
Co       0.0618 0.3881 0.6398  +3.18
Co       0.4697 0.0655 0.9015  +3.20
Co       0.5609 0.1286 0.6400  +3.18
Co       0.9672 0.8171 0.8956  +3.21
Co       0.3159 0.1834 0.4431  +3.02
Co       0.0655 0.8874 0.6292  +3.22
Co       0.4714 0.5677 0.8958  +3.21

Collinear spin orders in r²SCAN+U, polymorph S8: the lowest 14 of 32, each against parallel spins in its own supercell (rows of the matrix on the primitive cell)
supercell    spins                 above parallel (meV a primitive cell)  gap (eV)
100/010/001  uuddduuudd            -764.113                               2.95
100/010/001  uuudduuddd            -710.668                               2.94
100/010/001  uddduududu            -641.479                               2.94
100/010/001  ududuudddu            -586.434                               2.90
100/010/001  uuuudduddd            -537.795                               2.90
100/010/001  udduuduudd            -537.180                               2.75
100/010/001  udduuddddu            -507.575                               2.83
101/010/002  duududduduuududuudud  -499.363                               2.60
101/010/002  duuuuduuuuuddddddudd  -490.624                               2.66
100/010/001  uduuududdd            -444.659                               2.70
101/011/002  duddduuduuuduuuddudd  -434.382                               2.65
101/010/002  uddduuuuuuduuudddddu  -430.846                               2.56
100/010/001  uuududduud            -429.356                               2.58
101/010/002  duddududuuuduuduuudd  -423.713                               2.60

The order that is called the lowest from here on, polymorph S8
uuddduuudd in 100/010/001

Heisenberg fit, E = −Σ J s·s′ over pairs of unit spins within 8.5 Å, polymorph S8: 32 orders, rms energy 433.481 meV, rms miss of an order that is left out 18.010 meV
pair   distance (Å)  pairs a cell  J (meV)         error (meV)
Co–Co  3.13–3.13     2             -8.422          1.939
Co–Co  3.57–3.69     24            -15.569         0.288
Co–Co  3.83–3.83     2             -3.523          1.734
Co–Co  4.58–4.59     2             -0.367          1.724
Co–Co  4.87–5.07     15            -0.306          0.380
Co–Co  5.08–5.25     9             0.330           0.537
Co–Co  5.31–5.50     11            -0.267          0.329
Co–Co  5.53–5.63     3             not determined
Co–Co  5.73–5.76     4             not determined
Co–Co  5.97–6.16     7             -0.136          0.421
Co–Co  6.17–6.35     5             not determined
Co–Co  6.44–6.63     7             not determined
Co–Co  6.65–6.85     7             not determined
Co–Co  7.18–7.36     22            not determined
Co–Co  7.40–7.41     2             not determined
Co–Co  7.72–7.92     33            not determined
Co–Co  7.93–8.11     16            not determined
Co–Co  8.14–8.34     19            not determined
Co–Co  8.35–8.37     4             not determined

Our DFT code, HSE06, polymorph S8, the lowest order, run in supercell 100/010/001
Crystal: 52 atoms, lattice volume = 710.698 Å³
Magnetization: 0.0000 μB (238.0000 up, 238.0000 down)
Absolute magnetization: 37.6552 μB (∫|ρ↑−ρ↓|, with the PAW one-centre terms)
E sigma→0 (E₀):  -89395.839771 eV

Our DFT code, HSE06, polymorph S8, a rival (uuudduuddd in 100/010/001), run in supercell 100/010/001
Crystal: 52 atoms, lattice volume = 710.698 Å³
Magnetization: 0.0000 μB (238.0000 up, 238.0000 down)
Absolute magnetization: 37.6579 μB (∫|ρ↑−ρ↓|, with the PAW one-centre terms)
E sigma→0 (E₀):  -89395.785012 eV

That rival above the lowest order, polymorph S8. It is the closest among the orders that fit one supercell with the lowest, kept their moments before the hybrid and differ from it in the fitted pairs' alignments. The hybrid's difference is rounded to a hundredth of a meV
functional  meV a primitive cell
r²SCAN+U    53.445
HSE06       54.760

Classical Monte Carlo on the fitted couplings, without anisotropy, polymorph S8. Those that aren't determined keep the damped fit's own values. The order parameter m is the root of the spins' share in their strongest wavevector, and the other columns are the largest cell's. χ is from the net moment's mean square with nothing subtracted, so in a cell with a net moment it grows with the cell
T (K)  m, 480 spins  m, 1280 spins  m, 2880 spins  C (k_B a spin)  χ (μB/T a spin)  net moment / saturation  wavevector
8.13   0.966         0.754          0.930          0.93            0.00291          0.002                    0 0 0.5
10.1   0.847         0.870          0.808          1.08            0.00256          0.002                    0 0 0.5
13.3   0.946         0.761          0.940          1.07            0.00266          0.002                    0 0 0.5
17.7   0.914         0.707          0.744          1.01            0.00286          0.003                    0 0 0.5
21.9   0.835         0.660          0.709          0.96            0.00278          0.003                    0 0 0.5
29.1   0.880         0.820          0.701          0.90            0.0029           0.003                    0 0 0.5
38.6   0.759         0.682          0.644          1.02            0.00282          0.004                    0 0 0
50     0.703         0.687          0.635          0.99            0.00285          0.004                    0 0 0.25
63.3   0.766         0.738          0.616          1.10            0.00275          0.005                    0 0 0.5
78.3   0.699         0.591          0.560          1.00            0.003            0.006                    0 0 0.25
104    0.688         0.586          0.554          1.15            0.00336          0.007                    0 0 0.25
138    0.556         0.502          0.449          1.36            0.0031           0.008                    0 0 0.5
170    0.439         0.388          0.327          1.59            0.00381          0.009                    0 0 0.25
226    0.276         0.195          0.142          0.74            0.00368          0.010                    0 0 0.25
300    0.250         0.164          0.113          0.40            0.00309          0.011                    0.083 0 0.75
371    0.244         0.157          0.109          0.20            0.00306          0.012                    0 0.167 0.75

Peaks in that Monte Carlo, polymorph S8
spins  peak of m's variance (K)  maximum of smoothed C (K)  its height (k_B a spin)
480    56.11                     170                        1.56
1280   36.04                     170                        1.47
2880   27.07                     170                        1.52
peak of m's variance for 8 sets of couplings drawn from the fit's errors, each cooled through half as many temperatures, 480 spins (K): 39.69, 71.93, 67.8, 72.4, 67.17, 43.97, 66.28, 68.6
their standard deviation (K): 12.83
m at the lowest temperature (2 K), from the smallest cell to the largest: 0.956, 0.840, 0.979
the largest cell's strongest wavevector at the 22 temperatures below the peak: 0 0 0.5 at 22
its highest m there: 0.979
m stays large well above the peak of its variance, so that peak may lie below the temperature at which the order is lost

The lowest order after its own relaxation in r²SCAN+U+D4, polymorph S8
state         atoms  volume (Å³ an atom)  space group  E (eV)        gap (eV)  moments (μB)
lowest order  52     13.731               P1           -89531.06288  3.015     F |m| 0.00 to 0.30 Co |m| 3.00 to 3.19



Our DFT code, the lowest of the runs with spin–orbit coupling, polymorph S8. Fully relativistic potentials give this energy a zero of its own.
  R²SCAN+U gives a shell that isn't half full too little orbital moment, in an f shell by several times, so its orbital and total
  moments here are unreliable
Magnetization: |M| = 0.0022 μB,  M = (-0.0006, -0.0021, +0.0000) μB
E sigma→0 (E₀):  -89511.517489 eV
--- Hubbard shell moments (per corrected site; Tr N in electrons; μ in μ_B) ---
  shell 0 (Co): Tr N=6.6048  μ_S=(-0.0004, +0.0002, +3.3286)  μ_L=(-0.0124, +0.0077, +0.0548)  μ=(-0.0128, +0.0079, +3.3834)
  shell 1 (Co): Tr N=6.6060  μ_S=(-0.0000, -0.0002, +3.3240)  μ_L=(-0.0013, -0.0011, +0.0609)  μ=(-0.0013, -0.0013, +3.3849)
  shell 2 (Co): Tr N=6.6796  μ_S=(+0.0000, +0.0003, -3.2612)  μ_L=(+0.0004, +0.0059, -0.0702)  μ=(+0.0004, +0.0062, -3.3314)
  shell 3 (Co): Tr N=6.6231  μ_S=(+0.0001, -0.0001, -3.3179)  μ_L=(+0.0025, -0.0015, -0.0717)  μ=(+0.0026, -0.0015, -3.3896)
  shell 4 (Co): Tr N=6.6074  μ_S=(-0.0001, -0.0003, -3.3226)  μ_L=(-0.0039, -0.0035, -0.0607)  μ=(-0.0040, -0.0038, -3.3834)
  (the other shells' lines are left out)

Our DFT code, high-frequency dielectric tensor by linear response in HSE06, polymorph S8, and the hybrid's share of exact exchange
  2.513   -0.006    0.007
 -0.006    2.558   -0.001
  0.007   -0.001    2.474
3 / trace = 3 / 7.545 = 0.398

On the structure relaxed in r2SCAN+EpsX+D4, polymorph S8 (52 atoms, P1, 13.431 Å³ an atom). The gaps are between the points of a coarse k-mesh, and so are upper limits
method and order                E (eV)        gap (eV)  net moment (μB)  moments (μB)
r2SCAN+EpsX+D4, lowest order    -89490.46939  7.61      0.0              F |m| 0.00 to 0.28 Co |m| 3.13 to 3.33
r2SCAN+EpsX+D4, parallel spins  -89489.87091  6.767     40.0             F |m| 0.00 to 0.28 Co |m| 3.14 to 3.35
HSE06+D4, lowest order          -89400.20797  3.518     0.0              F |m| 0.00 to 0.32 Co |m| 2.97 to 3.17

The lowest order's own cell after that relaxation, and its moments over 0.3 μB, polymorph S8
a =   5.2659   0.0070   0.0203  (Å; length 5.266)
b =   0.0515   9.7803  -0.0087  (Å; length 9.780)
c =   1.4067   2.5645  13.5641  (Å; length 13.876)
element  fractional position   moment (μB)
Co       0.5669 0.6348 0.6293  +3.33
Co       0.9686 0.3152 0.9031  +3.31
Co       0.8115 0.4386 0.4418  -3.13
Co       0.0605 0.3862 0.6407  -3.31
Co       0.4720 0.0660 0.9018  -3.31
Co       0.5598 0.1301 0.6407  +3.31
Co       0.9702 0.8177 0.8952  +3.31
Co       0.3131 0.1817 0.4423  +3.13
Co       0.0684 0.8883 0.6290  -3.33
Co       0.4740 0.5679 0.8955  -3.31
